# Tests for magnetic moments: FeCuNiO3

The nominal charges in FeCuNiO3 are Fe +2, Cu +2, Ni +2 and O -2.

Our DFT code, spin-polarised r²SCAN+U with U in eV of Cu 9.83, Fe 3.97, Ni 4.56, polymorph F2 (state F2-1), seeded moments: free atoms (some lines and columns)
Crystal: 12 atoms, lattice volume = 125.895 Å³
Starting moments: Σ|m| = 15.86 μB on 12 of 12 sites
SCF iter   1: F=-37257.726007 eV  dr2=8.21e1  M=10.748 μB ∫|m|=10.896 μB
SCF iter   2: F=-37323.842747 eV  dr2=4.68e0  M=14.000 μB ∫|m|=14.070 μB
SCF iter   8: F=-37328.184115 eV  dr2=2.64e-2  M=14.000 μB ∫|m|=14.047 μB
SCF iter  14: F=-37328.198239 eV  dr2=9.10e-6  M=14.000 μB ∫|m|=14.045 μB
SCF converged after 14 iterations
Magnetization: 14.0000 μB (78.0000 up, 64.0000 down)
Absolute magnetization: 14.0414 μB (∫|ρ↑−ρ↓|, with the PAW one-centre terms)
E sigma→0 (E₀):  -37328.198239 eV

Our DFT code, spin-polarised r²SCAN+U with U in eV of Cu 9.83, Fe 3.97, Ni 4.56, polymorph F2 (state F2-1), seeded moments: nominal charges (some lines and columns)
Crystal: 12 atoms, lattice volume = 125.895 Å³
Starting moments: Σ|m| = 15.16 μB on 12 of 12 sites
SCF iter   1: dr2=3.56e1  M=13.167 μB ∫|m|=13.191 μB
SCF iter   2: dr2=2.57e0  M=12.807 μB ∫|m|=13.030 μB
SCF iter  39: F=-37326.151698 eV  dr2=2.66e-1  M=10.000 μB ∫|m|=11.075 μB
SCF iter  77: F=-37326.287622 eV  dr2=4.30e-6  M=10.000 μB ∫|m|=11.069 μB
SCF converged after 77 iterations
Magnetization: 10.0000 μB (76.0000 up, 66.0000 down)
Absolute magnetization: 11.0853 μB (∫|ρ↑−ρ↓|, with the PAW one-centre terms)
E sigma→0 (E₀):  -37326.285003 eV

Our DFT code, spin-polarised r²SCAN+U with U in eV of Cu 9.83, Fe 3.97, Ni 4.56, polymorph F2 (state F2-1), seeded moments: last state (some lines and columns)
Crystal: 12 atoms, lattice volume = 125.895 Å³
Starting moments: Σ|m| = 12.44 μB on 8 of 12 sites
SCF iter   1: dr2=3.93e1  M=13.080 μB ∫|m|=13.084 μB
SCF iter   2: dr2=4.91e0  M=14.000 μB ∫|m|=14.008 μB
SCF iter   8: dr2=2.67e-3  M=14.000 μB ∫|m|=14.041 μB
SCF iter  15: F=-37328.198233 eV  dr2=3.68e-6  M=14.000 μB ∫|m|=14.045 μB
SCF converged after 15 iterations
Magnetization: 14.0000 μB (78.0000 up, 64.0000 down)
Absolute magnetization: 14.0414 μB (∫|ρ↑−ρ↓|, with the PAW one-centre terms)
E sigma→0 (E₀):  -37328.198233 eV

Our DFT code, spin-polarised r²SCAN+U with U in eV of Cu 9.8, Fe 4.01, Ni 4.64, polymorph F3 (state F3-1), seeded moments: free atoms (some lines and columns)
Crystal: 54 atoms, lattice volume = 566.338 Å³
Starting moments: Σ|m| = 71.49 μB on 54 of 54 sites
SCF iter   1: F=-167652.125757 eV  dr2=3.78e2  M=47.388 μB ∫|m|=48.392 μB
SCF iter   2: F=-167956.107463 eV  dr2=2.08e1  M=63.000 μB ∫|m|=63.294 μB
SCF iter   8: F=-167975.918674 eV  dr2=3.62e-1  M=63.000 μB ∫|m|=63.300 μB
SCF iter  15: F=-167976.149033 eV  dr2=2.56e-5  M=63.000 μB ∫|m|=63.212 μB
SCF converged after 15 iterations
Magnetization: 63.0000 μB (351.0000 up, 288.0000 down)
Absolute magnetization: 63.1942 μB (∫|ρ↑−ρ↓|, with the PAW one-centre terms)
E sigma→0 (E₀):  -167976.149033 eV

Our DFT code, spin-polarised r²SCAN+U with U in eV of Cu 9.8, Fe 4.01, Ni 4.64, polymorph F3 (state F3-1), seeded moments: nominal charges (some lines and columns)
Crystal: 54 atoms, lattice volume = 566.338 Å³
Starting moments: Σ|m| = 68.34 μB on 54 of 54 sites
SCF iter   1: dr2=1.56e2  M=58.337 μB ∫|m|=58.490 μB
SCF iter   2: dr2=2.54e1  M=58.884 μB ∫|m|=59.239 μB
SCF iter  36: F=-167932.801144 eV  dr2=3.61e1  M=54.706 μB ∫|m|=60.500 μB
SCF iter  70: F=-167972.249224 eV  dr2=1.33e-5  M=55.000 μB ∫|m|=56.371 μB
SCF converged after 70 iterations
Magnetization: 55.0000 μB (347.0000 up, 292.0000 down)
Absolute magnetization: 56.4153 μB (∫|ρ↑−ρ↓|, with the PAW one-centre terms)
E sigma→0 (E₀):  -167972.246245 eV

Our DFT code, spin-polarised r²SCAN+U with U in eV of Cu 9.8, Fe 4.01, Ni 4.64, polymorph F3 (state F3-1), seeded moments: last state (some lines and columns)
Crystal: 54 atoms, lattice volume = 566.338 Å³
Starting moments: Σ|m| = 55.99 μB on 36 of 54 sites
SCF iter   1: dr2=1.95e2  M=56.156 μB ∫|m|=56.189 μB
SCF iter   2: dr2=2.16e1  M=63.000 μB ∫|m|=63.034 μB
SCF iter  11: F=-167976.141523 eV  dr2=1.64e-3  M=63.000 μB ∫|m|=63.210 μB
SCF iter  20: F=-167976.149107 eV  dr2=2.54e-6  M=63.000 μB ∫|m|=63.212 μB
SCF converged after 20 iterations
Magnetization: 63.0000 μB (351.0000 up, 288.0000 down)
Absolute magnetization: 63.1942 μB (∫|ρ↑−ρ↓|, with the PAW one-centre terms)
E sigma→0 (E₀):  -167976.149107 eV

Our DFT code, spin-polarised r²SCAN+U with U in eV of Cu 9.79, Fe 3.96, Ni 4.45, polymorph S252, seeded moments: free atoms (some lines and columns)
Crystal: 48 atoms, lattice volume = 500.623 Å³
Starting moments: Σ|m| = 63.35 μB on 48 of 48 sites
SCF iter   1: F=-149055.009967 eV  dr2=3.04e2  M=44.403 μB ∫|m|=44.819 μB
SCF iter   2: F=-149297.166542 eV  dr2=1.69e1  M=56.000 μB ∫|m|=56.221 μB
SCF iter   8: F=-149312.882907 eV  dr2=2.77e-1  M=56.000 μB ∫|m|=56.226 μB
SCF iter  15: F=-149313.068754 eV  dr2=1.94e-5  M=56.000 μB ∫|m|=56.173 μB
SCF converged after 15 iterations
Magnetization: 56.0000 μB (312.0000 up, 256.0000 down)
Absolute magnetization: 56.1556 μB (∫|ρ↑−ρ↓|, with the PAW one-centre terms)
E sigma→0 (E₀):  -149313.068754 eV

Our DFT code, spin-polarised r²SCAN+U with U in eV of Cu 9.79, Fe 3.96, Ni 4.45, polymorph S252, seeded moments: nominal charges (some lines and columns)
Crystal: 48 atoms, lattice volume = 500.623 Å³
Starting moments: Σ|m| = 60.55 μB on 48 of 48 sites
SCF iter   1: dr2=1.50e2  M=53.023 μB ∫|m|=53.106 μB
SCF iter   2: dr2=6.34e1  M=53.333 μB ∫|m|=53.450 μB
SCF iter  20: F=-149220.100400 eV  dr2=1.14e2  M=52.000 μB ∫|m|=53.329 μB
SCF iter  39: F=-149313.068752 eV  dr2=2.95e-5  M=56.000 μB ∫|m|=56.173 μB
SCF converged after 39 iterations
Magnetization: 56.0000 μB (312.0000 up, 256.0000 down)
Absolute magnetization: 56.1555 μB (∫|ρ↑−ρ↓|, with the PAW one-centre terms)
E sigma→0 (E₀):  -149313.068752 eV

Our DFT code, spin-polarised r²SCAN+U with U in eV of Cu 9.79, Fe 3.96, Ni 4.45, polymorph S252, seeded moments: last state (some lines and columns)
Crystal: 48 atoms, lattice volume = 500.623 Å³
Starting moments: Σ|m| = 50.43 μB on 28 of 48 sites
SCF iter   1: dr2=1.95e2  M=46.750 μB ∫|m|=46.867 μB
SCF iter   2: dr2=1.75e1  M=56.000 μB ∫|m|=56.026 μB
SCF iter   8: dr2=1.87e-2  M=56.000 μB ∫|m|=56.166 μB
SCF iter  15: F=-149313.068724 eV  dr2=1.82e-5  M=56.000 μB ∫|m|=56.173 μB
SCF converged after 15 iterations
Magnetization: 56.0000 μB (312.0000 up, 256.0000 down)
Absolute magnetization: 56.1556 μB (∫|ρ↑−ρ↓|, with the PAW one-centre terms)
E sigma→0 (E₀):  -149313.068724 eV

Our DFT code, spin-polarised r²SCAN+U with U in eV of Cu 9.82, Fe 3.96, Ni 4.53, polymorph S313 (state S314), seeded moments: free atoms (some lines and columns)
Crystal: 24 atoms, lattice volume = 251.714 Å³
Starting moments: Σ|m| = 31.75 μB on 24 of 24 sites
SCF iter   1: F=-74527.879450 eV  dr2=1.52e2  M=22.639 μB ∫|m|=22.851 μB
SCF iter   2: F=-74647.740090 eV  dr2=8.72e0  M=28.000 μB ∫|m|=28.124 μB
SCF iter   8: F=-74656.196311 eV  dr2=1.31e-1  M=28.000 μB ∫|m|=28.121 μB
SCF iter  15: F=-74656.289485 eV  dr2=9.23e-6  M=28.000 μB ∫|m|=28.092 μB
SCF converged after 15 iterations
Magnetization: 28.0000 μB (156.0000 up, 128.0000 down)
Absolute magnetization: 28.0835 μB (∫|ρ↑−ρ↓|, with the PAW one-centre terms)
E sigma→0 (E₀):  -74656.289485 eV

Our DFT code, spin-polarised r²SCAN+U with U in eV of Cu 9.82, Fe 3.96, Ni 4.53, polymorph S313 (state S314), seeded moments: nominal charges (some lines and columns)
Crystal: 24 atoms, lattice volume = 251.714 Å³
Starting moments: Σ|m| = 30.35 μB on 24 of 24 sites
SCF iter   1: dr2=7.56e1  M=25.938 μB ∫|m|=25.995 μB
SCF iter   2: dr2=3.02e1  M=26.327 μB ∫|m|=26.393 μB
SCF iter  23: F=-74628.907358 eV  dr2=4.07e1  M=28.000 μB ∫|m|=28.244 μB
SCF iter  44: F=-74656.289488 eV  dr2=4.97e-6  M=28.000 μB ∫|m|=28.092 μB
SCF converged after 44 iterations
Magnetization: 28.0000 μB (156.0000 up, 128.0000 down)
Absolute magnetization: 28.0835 μB (∫|ρ↑−ρ↓|, with the PAW one-centre terms)
E sigma→0 (E₀):  -74656.289488 eV

Our DFT code, spin-polarised r²SCAN+U with U in eV of Cu 9.82, Fe 3.96, Ni 4.53, polymorph S313 (state S314), seeded moments: last state (some lines and columns)
Crystal: 24 atoms, lattice volume = 251.714 Å³
Starting moments: Σ|m| = 25.33 μB on 15 of 24 sites
SCF iter   1: dr2=9.25e1  M=24.363 μB ∫|m|=24.372 μB
SCF iter   2: dr2=8.00e0  M=28.000 μB ∫|m|=28.015 μB
SCF iter   8: dr2=1.65e-3  M=28.000 μB ∫|m|=28.078 μB
SCF iter  15: F=-74656.289396 eV  dr2=7.03e-6  M=28.000 μB ∫|m|=28.092 μB
SCF converged after 15 iterations
Magnetization: 28.0000 μB (156.0000 up, 128.0000 down)
Absolute magnetization: 28.0835 μB (∫|ρ↑−ρ↓|, with the PAW one-centre terms)
E sigma→0 (E₀):  -74656.289396 eV
